# A search for the whole electrode reaction for S4: CuBPbBr7

Its self-consistent runs, the preliminary ones and those for corrections included. Energies and band edges depend on the cutoff and k-points, and different programs and functionals share no zero
| Program | Functional | Cutoff (eV) | Cell | Å³/atom | k-points | Energy (eV) | Pressure (GPa) | Largest force (eV/Å) |
| --- | --- | --- | --- | --- | --- | --- | --- | --- |
| VASP | r2scan+rvv10 (spin) | 500 | B2Br6 | 32.005 | 6 | −97.48827 |  | 0.0225 |
| VASP | r2scan+rvv10 | 600 | B2Br6 | 29.882 | 6 | −97.52401 | 0.000 | 0.0007 |
| VASP | r2scan+rvv10 | 600 | B2Br6 | 29.882 | 15 | −97.52440 | 0.015 | 0.0006 |
| VASP | r2scan+rvv10 (spin) | 500 | Cu1Br2 | 26.132 | 21 | −37.89992 |  | 0.0207 |
| VASP | r2scan+rvv10 (spin) | 600 | Cu1Br2 | 25.217 | 21 | −37.93072 | −0.018 | 0.0063 |
| VASP | r2scan+rvv10 (spin) | 600 | Cu1Br2 | 25.121 | 21 | −37.93105 | 0.012 | 0.0013 |
| VASP | r2scan+rvv10 (spin) | 600 | Cu1Br2 | 25.121 | 117 | −37.93084 | 0.037 | 0.0017 |
| VASP | r2scan+rvv10 | 500 | Cu1Br2 | 25.121 | 36 | −37.80992 |  | 0.0083 |
| VASP | r2scan+rvv10 (spin) | 500 | Cu1Br2 | 25.121 | 36 | −37.93491 |  | 0.0014 |
| VASP | r2scan+rvv10 (spin) | 500 | Cu2Br4 | 25.121 | 34 | −75.84621 |  | 0.0132 |
| VASP | r2scan+rvv10 (spin) | 500 | Cu1Br2 | 25.121 | 41 | −37.93496 |  | 0.0012 |
| VASP | r2scan+rvv10 (spin) | 500 | Cu2Br4 | 25.121 | 21 | −75.87162 |  | 0.0099 |
| VASP | r2scan+rvv10 (spin) | 500 | Cu2Br4 | 25.121 | 28 | −75.88803 |  | 0.0115 |
| VASP | r2scan+rvv10 (spin) | 500 | Cu1Br2 | 25.121 | 50 | −37.93508 |  | 0.0010 |
| VASP | r2scan+rvv10 (spin) | 500 | Cu2Br4 | 25.121 | 37 | −75.85666 |  | 0.0205 |
| VASP | r2scan+rvv10 (spin) | 500 | Cu1Br2 | 25.121 | 46 | −37.93512 |  | 0.0007 |
| VASP | r2scan+rvv10 (spin) | 600 | Cu2Br4 | 25.121 | 50 | −75.88122 | −0.039 | 0.0109 |
| VASP | r2scan+rvv10 (spin) | 500 | Cu1Br2 | 26.132 | 57 | −37.90015 |  | 0.0210 |
| VASP | r2scan+rvv10 (spin) | 500 | Cu2Br4 | 26.132 | 34 | −75.85753 |  | 0.0291 |
| VASP | r2scan+rvv10 (spin) | 500 | Cu1Br2 | 26.132 | 60 | −37.90014 |  | 0.0207 |
| VASP | r2scan+rvv10 (spin) | 600 | Cu2Br4 | 24.938 | 13 | −75.88659 | −0.019 | 0.0042 |
| VASP | r2scan+rvv10 (spin) | 600 | Cu2Br4 | 24.889 | 17 | −75.88864 | 0.011 | 0.0015 |
| VASP | r2scan+rvv10 (spin) | 600 | Cu2Br4 | 24.889 | 43 | −75.88855 | 0.021 | 0.0007 |
| VASP | r2scan+rvv10 (spin) | 500 | Pb4Br8 | 31.817 | 8 | −339.42451 |  | 0.0451 |
| VASP | r2scan+rvv10 | 600 | Pb4Br8 | 30.312 | 6 | −339.47095 | 0.033 | 0.0109 |
| VASP | r2scan+rvv10 | 600 | Pb4Br8 | 30.312 | 18 | −339.50761 | −0.004 | 0.0193 |
| VASP | r2scan+rvv10 (spin) | 500 | Li8B7 | 10.120 | 10 | −87.21470 |  | 0.0824 |
| VASP | r2scan+rvv10 | 600 | Li8B7 | 10.092 | 14 | −87.23189 | 0.002 | 0.0067 |
| VASP | r2scan+rvv10 | 600 | Li8B7 | 10.092 | 42 | −87.24188 | −0.116 | 0.0066 |
| VASP | r2scan+rvv10 (spin) | 500 | Li1Br1 | 20.878 | 10 | −20.60768 |  | 0.0000 |
| VASP | r2scan+rvv10 | 600 | Li1Br1 | 20.242 | 8 | −20.60864 | 0.021 | 0.0000 |
| VASP | r2scan+rvv10 | 600 | Li1Br1 | 20.242 | 29 | −20.61835 | −0.082 | 0.0000 |
| VASP | r2scan+rvv10 (spin) | 500 | Cu7Li1 | 11.500 | 26 | −77.95691 |  | 0.1118 |
| VASP | r2scan+rvv10 | 600 | Cu7Li1 | 11.353 | 50 | −77.89188 | 0.093 | 0.0103 |
| VASP | r2scan+rvv10 (spin) | 500 | Cu7Li1 | 11.353 | 146 | −77.91966 |  | 0.0197 |
| VASP | r2scan+rvv10 | 500 | Cu7Li1 | 11.353 | 146 | −77.91966 |  | 0.0212 |
| VASP | r2scan+rvv10 | 600 | Cu7Li1 | 11.353 | 272 | −77.86855 | −0.115 | 0.0181 |
| VASP | r2scan+rvv10 (spin) | 500 | Li30Pb8 | 19.322 | 3 | −579.78256 |  | 0.0607 |
| VASP | r2scan+rvv10 | 600 | Li30Pb8 | 19.120 | 4 | −580.10909 | 0.016 | 0.0137 |
| VASP | r2scan+rvv10 | 600 | Li30Pb8 | 19.120 | 8 | −580.08056 | −0.078 | 0.0127 |
| VASP | r2scan+rvv10 (spin) | 500 | Cu1 | 11.454 | 20 | −10.59247 |  | 0.0000 |
| VASP | r2scan+rvv10 | 600 | Cu1 | 11.268 | 72 | −10.54407 | −0.086 | 0.0000 |
| VASP | r2scan+rvv10 (spin) | 500 | Cu1 | 11.268 | 120 | −10.55269 |  | 0.0000 |
| VASP | r2scan+rvv10 | 500 | Cu1 | 11.268 | 120 | −10.55269 |  | 0.0000 |
| VASP | r2scan+rvv10 | 600 | Cu1 | 11.268 | 286 | −10.54507 | 0.047 | 0.0000 |
| VASP | r2scan+rvv10 (spin) | 500 | Li7Pb2 | 18.261 | 7 | −142.82864 |  | 0.0860 |
| VASP | r2scan+rvv10 | 600 | Li7Pb2 | 18.222 | 12 | −143.01987 | 0.020 | 0.0059 |
| VASP | r2scan+rvv10 | 600 | Li7Pb2 | 18.222 | 44 | −142.94920 | −0.069 | 0.0198 |
